# The defects' optical transitions: Zn3BP3O12, polymorph S1

The nominal charges in Zn3BP3O12 are Zn +2, B +3, P +5 and O -2.

Light moves an electron faster than the atoms can follow. So a defect absorbs at its level's distance from a band plus the energy by which its new charge then relaxes, and emits at that distance less the relaxation of its old one. Each of those relaxation energies needs one charge calculated with the atoms where the other charge had left them.

The supercell of 114 atoms, the settings of VASP's r²SCAN+rVV10, the formation energy and the crystal's chemical potentials are those of the native point defects. There the perfect cell's energy was −1029.3352 eV, and HSE06's band edges gave E_v = 0.079 eV and a gap of 6.08 eV.

In such a cell the atoms screen the old charge q′, and only the electrons screen the new one, q. A unit charge's images cost 0.6751 eV with the electronic permittivity (as DFT gave it for the dielectric response, with principal values of 2.82, 2.84 and 2.84) and 0.2450 eV with the static one, so the relaxed atoms hold a charge p = −q′(1 − 0.2450/0.6751). After Gake, Kumagai, Freysoldt and Oba, the correction is then the old charge's own, less 0.6751(q′ + p)², plus 0.6751(q + p)², less (q + p)C + (q − q′)C′. C is the constant by which the sudden change of potential at the far atoms differs from a point charge's, and C′ is the old charge's such constant, from its table. That point charge is put on the atom with the largest share of the orbital, if that is over a quarter, and otherwise on the defect. A transition's error bar has those two constants' scatter and the two states' change with k. Levels in the gap were taken with common defects first. The list needn't be complete, and some of its defects may be rare.

## The O vacancy (+2/+1)

Among the native defects, the two relaxed states gave these values.

| State | E_defect − E_perfect (eV) | Far atoms' constant (V) | E_corr (eV) | E_f against the pure elements, at E_F = 0 (eV) |
|---|---|---|---|---|
| O vacancy at +2 | 3.743 | 0.130 | 0.721 | −1.05 |
| O vacancy at +1 | 7.164 | 0.060 | 0.185 | 1.75 |

At charge +2, with the atoms of charge +1, VASP ended with these iterations and levels, in eV.

```
       N       E                     dE             d eps       ncg     rms          rms(c)
...
DAV:  11    -0.102326130445E+04    0.14205E-01   -0.31850E-02  1152   0.618E-01    0.540E-01
DAV:  12    -0.102326021807E+04    0.10864E-02   -0.92073E-03  1032   0.298E-01    0.430E-01
DAV:  13    -0.102325833856E+04    0.18795E-02   -0.13830E-03   456   0.198E-01    0.335E-01
DAV:  14    -0.102325726033E+04    0.10782E-02   -0.16892E-03   688   0.211E-01    0.267E-01
DAV:  15    -0.102325672630E+04    0.53402E-03   -0.22730E-03   792   0.138E-01    0.203E-01
DAV:  16    -0.102325661027E+04    0.11603E-03   -0.12644E-03   664   0.916E-02
   1 F= -.10232566E+04 E0= -.10232565E+04  d E =-.174803E-03

  free  energy   TOTEN  =     -1023.25661027 eV
  energy  without entropy=    -1023.25643547  energy(sigma->0) =    -1023.25652287

 k-point     1 :       0.2300    0.2700   -0.2080
  band No.  band energies     occupation
    369       0.7681      2.00000
    370       0.8956      2.00000
    371       0.9497      2.00000
    372       0.9696      2.00000
    373       0.9961      2.00000
    374       1.0337      1.99818
    375       1.1219      0.00182
    376       6.1048      0.00000
    377       6.5948      0.00000
    378       6.8272      0.00000
    379       6.9350      0.00000
    380       7.2378      0.00000
```

This single point took 4 min of wall time on 16 CPU cores. Its potentials at the atoms were these, and are compared with those of the old charge's relaxed cell. Its atoms are B 1 to 6, O 7 to 77, P 78 to 95 and Zn 96 to 113.

```
       1 -32.5413       2 -33.2360       3 -32.5719       4 -32.5110       5 -32.5432
       6 -32.5293       7 -77.3143       8 -76.8243       9 -76.5109      10 -77.4525
      11 -76.0852      12 -76.3665      13 -76.3413      14 -76.7685      15 -76.4976
      16 -77.0145      17 -76.1208      18 -76.4994      19 -76.6264      20 -77.2139
      21 -75.8692      22 -76.0554      23 -76.0612      24 -78.4714      25 -78.8970
      26 -79.0452      27 -76.5724      28 -77.4367      29 -76.7552      30 -75.6617
      31 -77.6213      32 -76.7113      33 -77.0086      34 -76.6371      35 -76.1843
      36 -75.9399      37 -76.6174      38 -76.6960      39 -76.8699      40 -76.8781
      41 -76.1108      42 -76.3750      43 -76.8904      44 -76.9193      45 -75.7436
      46 -76.0380      47 -76.4777      48 -76.0371      49 -76.5671      50 -77.3007
      51 -76.2892      52 -76.8861      53 -76.7726      54 -75.7476      55 -77.3663
      56 -76.7462      57 -76.4260      58 -76.7047      59 -76.3148      60 -75.9951
      61 -76.0150      62 -76.7557      63 -76.5962      64 -77.0165      65 -76.2218
      66 -76.4522      67 -77.2102      68 -76.6891      69 -75.8488      70 -76.0218
      71 -76.2465      72 -76.0741      73 -76.5656      74 -77.3166      75 -76.1161
      76 -76.8854      77 -76.8105      78 -90.7317      79 -90.6346      80 -90.5103
      81 -90.7536      82 -92.8543      83 -90.4820      84 -90.8919      85 -90.5719
      86 -90.7159      87 -90.7455      88 -90.4773      89 -90.8761      90 -91.0319
      91 -90.4485      92 -90.6326      93 -90.8991      94 -90.5239      95 -90.6617
      96 -41.2426      97 -40.9653      98 -40.4303      99 -40.6112     100 -41.0172
     101 -40.5701     102 -40.5509     103 -40.8325     104 -41.3433     105 -40.7920
     106 -40.4952     107 -40.6078     108 -40.6134     109 -40.4800     110 -40.4106
     111 -41.2652     112 -40.4417     113 -40.4257
```

Here p = −0.637, and C = 0.103 V with a scatter of 0.036 V, so the correction is 0.185 − 0.6751 × (0.363)² + 0.6751 × (1.363)² − (1.363)(0.103) − (+1)(0.060) = +1.151 eV. Charge +2 then relaxes by (−1023.2565 + (1.151)) − (−1025.5922 + (0.721)) = 2.77 eV.

At charge +1, with the atoms of charge +2, VASP ended with these iterations and levels, in eV.

```
       N       E                     dE             d eps       ncg     rms          rms(c)
...
DAV:  11    -0.101961272821E+04   -0.16482E+00   -0.13726E+00  2024   0.365E+00    0.215E+00
DAV:  12    -0.101961900201E+04   -0.62738E-02   -0.29420E-01  2208   0.202E+00    0.957E-01
DAV:  13    -0.101962233082E+04   -0.33288E-02   -0.52917E-02  2048   0.122E+00    0.548E-01
DAV:  14    -0.101962256399E+04   -0.23317E-03   -0.14593E-02  2048   0.957E-01    0.279E-01
DAV:  15    -0.101962231469E+04    0.24931E-03   -0.79624E-03  2168   0.349E-01    0.180E-01
DAV:  16    -0.101962222507E+04    0.89614E-04   -0.10498E-03  1136   0.168E-01
   1 F= -.10196222E+04 E0= -.10196222E+04  d E =-.294532E-17  mag=     1.0000

  free  energy   TOTEN  =     -1019.62222507 eV
  energy  without entropy=    -1019.62222507  energy(sigma->0) =    -1019.62222507

 spin component 1
 k-point     1 :       0.2300    0.2700   -0.2080
  band No.  band energies     occupation
    370       0.8361      1.00000
    371       0.8778      1.00000
    372       0.9428      1.00000
    373       0.9897      1.00000
    374       1.0406      1.00000
    375       5.9674      1.00000
    376       6.5808      0.00000
    377       6.8432      0.00000
    378       6.9039      0.00000
    379       7.2843      0.00000
    380       7.4638      0.00000
    381       7.6076      0.00000
 spin component 2
 k-point     1 :       0.2300    0.2700   -0.2080
  band No.  band energies     occupation
    369       0.7692      1.00000
    370       0.8437      1.00000
    371       0.8866      1.00000
    372       0.9505      1.00000
    373       0.9974      1.00000
    374       1.0484      1.00000
    375       6.0373      0.00000
    376       6.6432      0.00000
    377       6.9118      0.00000
    378       6.9588      0.00000
    379       7.3407      0.00000
    380       7.5272      0.00000
```

This single point took 5 min of wall time on 16 CPU cores. Its potentials at the atoms were these, and are compared with those of the old charge's relaxed cell. Its atoms are B 1 to 6, O 7 to 77, P 78 to 95 and Zn 96 to 113.

```
       1 -32.6641       2 -33.4092       3 -32.7868       4 -32.6230       5 -32.6266
       6 -32.6157       7 -77.4079       8 -77.3887       9 -76.4557      10 -77.0266
      11 -76.2374      12 -76.1029      13 -76.2537      14 -76.7729      15 -76.7325
      16 -77.0621      17 -76.1580      18 -76.4201      19 -76.7878      20 -77.2976
      21 -75.6743      22 -76.1472      23 -76.0790      24 -76.9540      25 -77.3086
      26 -78.0706      27 -76.3367      28 -79.1453      29 -76.7557      30 -75.6870
      31 -77.5405      32 -76.8829      33 -76.3560      34 -76.8111      35 -76.2323
      36 -76.1284      37 -76.5898      38 -76.8388      39 -76.8182      40 -77.0683
      41 -76.1116      42 -76.5601      43 -76.7874      44 -76.8983      45 -75.8832
      46 -76.1381      47 -76.3752      48 -76.1495      49 -76.5842      50 -77.4914
      51 -76.4650      52 -77.0311      53 -77.0322      54 -75.7883      55 -77.4393
      56 -76.8621      57 -76.5223      58 -76.7950      59 -76.2238      60 -76.0141
      61 -76.2306      62 -76.8237      63 -76.6488      64 -77.0796      65 -76.1601
      66 -76.3426      67 -77.3681      68 -76.8505      69 -75.9450      70 -76.6622
      71 -76.1414      72 -76.1217      73 -76.6443      74 -77.4433      75 -76.3598
      76 -77.0078      77 -76.8659      78 -90.8794      79 -90.5512      80 -90.6848
      81 -90.8748      82 -91.8705      83 -90.6013      84 -90.9447      85 -90.6987
      86 -90.7407      87 -90.8365      88 -90.5794      89 -90.6281      90 -90.9478
      91 -90.5121      92 -90.5907      93 -91.5442      94 -90.6199      95 -90.7654
      96 -40.7878      97 -40.6526      98 -40.4794      99 -40.6610     100 -40.5118
     101 -40.5326     102 -40.6621     103 -40.6335     104 -40.8326     105 -40.8122
     106 -40.5954     107 -40.5590     108 -40.6457     109 -40.5760     110 -40.4900
     111 -40.7602     112 -40.5558     113 -40.6402
```

Here p = −1.274, and C = −0.207 V with a scatter of 0.053 V, so the correction is 0.721 − 0.6751 × (0.726)² + 0.6751 × (−0.274)² − (−0.274)(−0.207) − (−1)(0.130) = +0.489 eV. Charge +1 then relaxes by (−1019.6222 + (0.489)) − (−1022.1712 + (0.185)) = 2.85 eV. At these atoms the electron is spread widely enough to count as a band's, so the defect's own relaxation energy may be larger than this.

The level is the difference of the two formation energies, 1.75 − (−1.05) = 2.81 eV above the valence band. Charge +1 is never the lowest, so it is metastable. No band shape: the two structures differ by up to 1.0 Å, by a rebuilding or a change of site, so absorption and emission needn't belong to one cycle. A carrier spread out at the other charge's atoms, so the marked energies may be only bounds, with no band shape.

| The carrier comes from or goes to the | Zero-phonon line (eV) | Absorption (eV) | Emission (eV) | Width at 300 K (eV) |
|---|---|---|---|---|
| conduction band | 6.08 − 2.81 = 3.27 | 3.27 + 2.77 = 6.04 ± 0.07 | 3.27 − 2.85 = 0.42 ± 0.15 or less |  |
| valence band | 2.81 | 2.81 + 2.85 = 5.66 ± 0.15 or more | 2.81 − 2.77 = 0.04 ± 0.07 |  |

## The O vacancy (+1/0)

Among the native defects, the two relaxed states gave these values.

| State | E_defect − E_perfect (eV) | Far atoms' constant (V) | E_corr (eV) | E_f against the pure elements, at E_F = 0 (eV) |
|---|---|---|---|---|
| O vacancy at +1 | 7.164 | 0.060 | 0.185 | 1.75 |
| O vacancy at 0 | 9.471 | 0.000 | 0.000 | 3.79 |

At charge +1, with the atoms of charge 0, VASP ended with these iterations and levels, in eV.

```
       N       E                     dE             d eps       ncg     rms          rms(c)
...
DAV:  14    -0.102103444992E+04    0.50943E-02   -0.57640E-02  2032   0.105E+00    0.816E-01
DAV:  15    -0.102103227053E+04    0.21794E-02   -0.45218E-02  2408   0.851E-01    0.470E-01
DAV:  16    -0.102103328696E+04   -0.10164E-02   -0.15787E-02  1976   0.401E-01    0.264E-01
DAV:  17    -0.102103338698E+04   -0.10003E-03   -0.49649E-03  1936   0.477E-01    0.306E-01
DAV:  18    -0.102103304532E+04    0.34167E-03   -0.17367E-03  1472   0.154E-01    0.145E-01
DAV:  19    -0.102103304964E+04   -0.43292E-05   -0.91313E-04  1040   0.139E-01
   1 F= -.10210330E+04 E0= -.10210310E+04  d E =-.409569E-02  mag=     1.0000

  free  energy   TOTEN  =     -1021.03304964 eV
  energy  without entropy=    -1021.02895396  energy(sigma->0) =    -1021.03100180

 spin component 1
 k-point     1 :       0.2300    0.2700   -0.2080
  band No.  band energies     occupation
    370       0.7673      1.00000
    371       0.8224      1.00000
    372       0.8652      1.00000
    373       0.8737      1.00000
    374       0.9129      1.00000
    375       0.9354      1.00000
    376       6.0904      0.00000
    377       6.4790      0.00000
    378       6.6764      0.00000
    379       6.8878      0.00000
    380       6.9809      0.00000
    381       7.1644      0.00000
 spin component 2
 k-point     1 :       0.2300    0.2700   -0.2080
  band No.  band energies     occupation
    369       0.7824      1.00000
    370       0.8389      1.00000
    371       0.8964      1.00000
    372       0.9056      1.00000
    373       0.9422      0.99973
    374       0.9710      0.92321
    375       1.0114      0.07706
    376       6.1330      0.00000
    377       6.5368      0.00000
    378       6.7592      0.00000
    379       6.9179      0.00000
    380       7.0956      0.00000
```

This single point took 5 min of wall time on 16 CPU cores. Its potentials at the atoms were these, and are compared with those of the old charge's relaxed cell. Its atoms are B 1 to 6, O 7 to 77, P 78 to 95 and Zn 96 to 113.

```
       1 -32.5285       2 -32.9068       3 -32.6102       4 -32.5581       5 -32.6441
       6 -32.6158       7 -77.3567       8 -76.8487       9 -76.5415      10 -77.1140
      11 -76.1209      12 -76.5030      13 -76.3308      14 -76.8731      15 -76.6420
      16 -76.9855      17 -76.1581      18 -76.5530      19 -76.6310      20 -76.9676
      21 -75.8639      22 -76.0735      23 -76.1128      24 -77.0783      25 -77.7184
      26 -78.0518      27 -76.4680      28 -77.1827      29 -76.7507      30 -75.8380
      31 -77.5305      32 -76.7856      33 -77.0101      34 -76.7268      35 -76.3743
      36 -76.0063      37 -75.9159      38 -76.5942      39 -76.9149      40 -77.0196
      41 -76.0546      42 -76.4010      43 -76.9459      44 -76.8703      45 -75.8362
      46 -76.1281      47 -76.4475      48 -76.1217      49 -76.5688      50 -77.3711
      51 -76.3030      52 -76.9300      53 -76.7768      54 -75.8751      55 -77.4488
      56 -76.8035      57 -76.5073      58 -76.7887      59 -76.3119      60 -76.0788
      61 -76.1361      62 -76.8066      63 -76.6267      64 -77.0485      65 -76.1548
      66 -76.5100      67 -76.9421      68 -76.8108      69 -76.1659      70 -75.9923
      71 -76.1756      72 -76.2380      73 -76.6916      74 -77.4099      75 -75.9702
      76 -76.9533      77 -76.8582      78 -90.8300      79 -90.7242      80 -90.6023
      81 -90.8325      82 -91.3045      83 -90.4604      84 -90.8855      85 -90.3667
      86 -90.8960      87 -90.8236      88 -90.5814      89 -90.8424      90 -90.9570
      91 -90.5392      92 -90.6717      93 -90.8613      94 -90.6704      95 -90.6376
      96 -41.1254      97 -40.8600      98 -40.5749      99 -40.7466     100 -40.8396
     101 -40.6120     102 -40.6825     103 -40.7174     104 -42.0389     105 -40.8949
     106 -40.5881     107 -40.8032     108 -40.8275     109 -40.6161     110 -40.5724
     111 -41.1213     112 -40.6390     113 -40.4410
```

Here p = 0.000, and C = 0.157 V with a scatter of 0.055 V, so the correction is 0.000 − 0.6751 × (0.000)² + 0.6751 × (1.000)² − (1.000)(0.157) − (+1)(0.000) = +0.518 eV. Charge +1 then relaxes by (−1021.0310 + (0.518)) − (−1022.1712 + (0.185)) = 1.47 eV. At these atoms the hole is spread widely enough to count as a band's, so the defect's own relaxation energy may be larger than this.

At charge 0, with the atoms of charge +1, VASP ended with these iterations and levels, in eV.

```
       N       E                     dE             d eps       ncg     rms          rms(c)
...
DAV:   2    -0.101784613136E+04    0.10432E+00   -0.12862E+00  1072   0.555E+00    0.501E+00
DAV:   3    -0.101783570896E+04    0.10422E-01   -0.33212E-01   952   0.164E+00    0.301E+00
DAV:   4    -0.101784305543E+04   -0.73465E-02   -0.13009E-01  1032   0.131E+00    0.536E-01
DAV:   5    -0.101784346015E+04   -0.40473E-03   -0.24347E-02  1000   0.965E-01    0.354E-01
DAV:   6    -0.101784333757E+04    0.12259E-03   -0.42980E-03  1096   0.398E-01    0.226E-01
DAV:   7    -0.101784351006E+04   -0.17249E-03   -0.17203E-03   704   0.166E-01
   1 F= -.10178435E+04 E0= -.10178435E+04  d E =-.247265E-31

  free  energy   TOTEN  =     -1017.84351006 eV
  energy  without entropy=    -1017.84351006  energy(sigma->0) =    -1017.84351006

 k-point     1 :       0.2300    0.2700   -0.2080
  band No.  band energies     occupation
    370       0.7594      2.00000
    371       0.8183      2.00000
    372       0.8402      2.00000
    373       0.9609      2.00000
    374       1.0108      2.00000
    375       4.7323      2.00000
    376       6.1237      0.00000
    377       6.6328      0.00000
    378       6.8297      0.00000
    379       7.1426      0.00000
    380       7.2700      0.00000
    381       7.4991      0.00000
```

This single point took 2 min of wall time on 16 CPU cores. Its potentials at the atoms were these, and are compared with those of the old charge's relaxed cell. Its atoms are B 1 to 6, O 7 to 77, P 78 to 95 and Zn 96 to 113.

```
       1 -32.8757       2 -32.2998       3 -32.6830       4 -32.8018       5 -32.7776
       6 -32.7969       7 -77.6701       8 -76.9710       9 -76.5679      10 -76.6472
      11 -76.4813      12 -75.9356      13 -76.2493      14 -76.9167      15 -76.8131
      16 -77.1708      17 -76.1177      18 -76.6359      19 -76.9469      20 -76.8372
      21 -75.7753      22 -76.1431      23 -76.1966      24 -75.2629      25 -75.6979
      26 -76.3874      27 -76.1646      28 -76.9108      29 -76.8948      30 -76.0336
      31 -77.5538      32 -77.0141      33 -76.2137      34 -77.0102      35 -76.3843
      36 -76.3944      37 -76.7877      38 -77.0724      39 -76.7998      40 -77.0946
      41 -76.2499      42 -76.8131      43 -76.8218      44 -76.9447      45 -76.0361
      46 -76.3280      47 -76.4246      48 -76.4459      49 -76.8787      50 -77.7129
      51 -76.3875      52 -77.2003      53 -76.9437      54 -76.0827      55 -77.6004
      56 -77.0343      57 -76.5966      58 -76.9506      59 -76.3560      60 -76.1509
      61 -76.2208      62 -76.6628      63 -76.8466      64 -77.1251      65 -76.2424
      66 -76.2914      67 -76.7259      68 -77.0095      69 -76.0358      70 -76.2271
      71 -76.0297      72 -76.4501      73 -76.9380      74 -77.6737      75 -76.4545
      76 -77.2189      77 -76.8806      78 -90.9775      79 -90.6143      80 -90.8948
      81 -90.9773      82 -88.1255      83 -90.7381      84 -90.9841      85 -90.9699
      86 -90.8397      87 -91.0464      88 -90.8912      89 -90.6071      90 -90.9414
      91 -90.5376      92 -90.7607      93 -90.9545      94 -90.9288      95 -90.6234
      96 -40.6228      97 -40.4154      98 -40.7125      99 -40.9232     100 -40.2945
     101 -40.5770     102 -41.0220     103 -40.8774     104 -40.7812     105 -41.0739
     106 -40.7826     107 -40.7800     108 -40.9311     109 -40.7188     110 -40.7478
     111 -40.4456     112 -40.8123     113 -40.8116
```

Here p = −0.637, and C = −0.037 V with a scatter of 0.021 V, so the correction is 0.185 − 0.6751 × (0.363)² + 0.6751 × (−0.637)² − (−0.637)(−0.037) − (−1)(0.060) = +0.406 eV. Charge 0 then relaxes by (−1017.8435 + (0.406)) − (−1019.8645 + (0.000)) = 2.43 eV.

The level is the difference of the two formation energies, 3.79 − (1.75) = 2.04 eV above the valence band. Charge +1 is never the lowest, so it is metastable. No band shape: the two structures differ by up to 1.1 Å, by a rebuilding or a change of site, so absorption and emission needn't belong to one cycle. A carrier spread out at the other charge's atoms, so the marked energies may be only bounds, with no band shape.

| The carrier comes from or goes to the | Zero-phonon line (eV) | Absorption (eV) | Emission (eV) | Width at 300 K (eV) |
|---|---|---|---|---|
| conduction band | 6.08 − 2.04 = 4.04 | 4.04 + 1.47 = 5.51 ± 0.06 or more | 4.04 − 2.43 = 1.61 ± 0.06 |  |
| valence band | 2.04 | 2.04 + 2.43 = 4.47 ± 0.06 | 2.04 − 1.47 = 0.57 ± 0.06 or less |  |

## The Zn-on-B antisite (0/−1)

Among the native defects, the two relaxed states gave these values.

| State | E_defect − E_perfect (eV) | Far atoms' constant (V) | E_corr (eV) | E_f against the pure elements, at E_F = 0 (eV) |
|---|---|---|---|---|
| Zn-on-B antisite at 0 | 3.906 | 0.000 | 0.000 | 5.15 |
| Zn-on-B antisite at −1 | 5.158 | −0.054 | 0.191 | 6.51 |

At charge 0, with the atoms of charge −1, VASP ended with these iterations and levels, in eV.

```
       N       E                     dE             d eps       ncg     rms          rms(c)
...
DAV:  14    -0.102531874655E+04   -0.20392E-01   -0.30757E-01  2144   0.263E+00    0.243E+00
DAV:  15    -0.102530135946E+04    0.17387E-01   -0.13459E-01  2008   0.124E+00    0.781E-01
DAV:  16    -0.102530313351E+04   -0.17741E-02   -0.33610E-02  2160   0.109E+00    0.689E-01
DAV:  17    -0.102530254178E+04    0.59173E-03   -0.14097E-02  2280   0.587E-01    0.361E-01
DAV:  18    -0.102530277962E+04   -0.23783E-03   -0.54741E-03  2232   0.420E-01    0.152E-01
DAV:  19    -0.102530267443E+04    0.10519E-03   -0.14617E-03  1408   0.132E-01
   1 F= -.10253027E+04 E0= -.10252977E+04  d E =-.990684E-02  mag=     1.0000

  free  energy   TOTEN  =     -1025.30267443 eV
  energy  without entropy=    -1025.29276759  energy(sigma->0) =    -1025.29772101

 spin component 1
 k-point     1 :       0.2300    0.2700   -0.2080
  band No.  band energies     occupation
    378       0.8415      1.00000
    379       0.8679      1.00000
    380       0.8874      1.00000
    381       0.8950      1.00000
    382       0.9268      1.00000
    383       0.9502      1.00000
    384       6.1323      0.00000
    385       6.7163      0.00000
    386       6.9999      0.00000
    387       7.0282      0.00000
    388       7.3146      0.00000
    389       7.5934      0.00000
 spin component 2
 k-point     1 :       0.2300    0.2700   -0.2080
  band No.  band energies     occupation
    377       0.8703      1.00000
    378       0.8818      1.00000
    379       0.9125      1.00000
    380       0.9337      1.00000
    381       0.9953      0.99529
    382       1.0242      0.71033
    383       1.0397      0.29437
    384       6.1411      0.00000
    385       6.7262      0.00000
    386       7.0088      0.00000
    387       7.0374      0.00000
    388       7.3239      0.00000
```

This single point took 5 min of wall time on 16 CPU cores. Its potentials at the atoms were these, and are compared with those of the old charge's relaxed cell. Its atoms are B 1 to 5, O 6 to 77, P 78 to 95 and Zn 96 to 114.

```
       1 -32.6044       2 -32.5592       3 -32.6067       4 -32.5638       5 -32.6015
       6 -75.8802       7 -77.1471       8 -76.8648       9 -76.4696      10 -76.7698
      11 -76.3200      12 -76.0931      13 -76.0048      14 -76.6400      15 -76.8111
      16 -76.1599      17 -75.9572      18 -76.5368      19 -76.7520      20 -76.8043
      21 -75.9048      22 -76.1062      23 -76.0259      24 -76.1954      25 -76.6438
      26 -77.3991      27 -76.3675      28 -76.9875      29 -76.6417      30 -75.8959
      31 -77.4266      32 -76.7979      33 -76.6061      34 -76.6954      35 -76.3645
      36 -76.3819      37 -76.3530      38 -76.1783      39 -76.8852      40 -76.9211
      41 -76.1028      42 -76.4195      43 -76.7573      44 -76.7502      45 -76.0267
      46 -76.2468      47 -76.2888      48 -76.1501      49 -76.6155      50 -77.5008
      51 -76.4228      52 -77.0607      53 -76.8659      54 -76.0022      55 -77.4853
      56 -76.3762      57 -76.5188      58 -76.8028      59 -76.2281      60 -76.0850
      61 -76.1481      62 -76.6938      63 -76.7490      64 -76.9739      65 -76.1098
      66 -76.4985      67 -76.7694      68 -76.7537      69 -76.0008      70 -76.2126
      71 -76.0423      72 -76.3099      73 -76.6116      74 -77.4841      75 -76.2817
      76 -76.9228      77 -76.7807      78 -90.7560      79 -90.4796      80 -90.6593
      81 -90.8551      82 -90.6511      83 -90.5513      84 -90.8575      85 -90.4475
      86 -90.7955      87 -90.6383      88 -90.6458      89 -90.6730      90 -90.5601
      91 -90.5401      92 -90.6890      93 -90.9053      94 -90.7354      95 -90.6178
      96 -40.7203      97 -40.7870      98 -40.4928      99 -40.6860     100 -40.7673
     101 -40.7026     102 -40.6700     103 -40.9573     104 -40.6768     105 -40.6798
     106 -40.8129     107 -40.7272     108 -40.8256     109 -40.8741     110 -40.6210
     111 -40.6003     112 -40.7974     113 -40.6544     114 -40.7605
```

Here p = 0.637, and C = 0.176 V with a scatter of 0.078 V, so the correction is 0.191 − 0.6751 × (−0.363)² + 0.6751 × (0.637)² − (0.637)(0.176) − (+1)(−0.054) = +0.318 eV. Charge 0 then relaxes by (−1025.2977 + (0.318)) − (−1025.4293 + (0.000)) = 0.45 eV.

At charge −1, with the atoms of charge 0, VASP ended with these iterations and levels, in eV.

```
       N       E                     dE             d eps       ncg     rms          rms(c)
...
DAV:   3    -0.102399556288E+04    0.13859E-01   -0.31109E-01   960   0.186E+00    0.340E+00
DAV:   4    -0.102399907791E+04   -0.35150E-02   -0.22153E-01  1056   0.242E+00    0.679E-01
DAV:   5    -0.102399859219E+04    0.48572E-03   -0.50658E-02  1064   0.145E+00    0.414E-01
DAV:   6    -0.102399815974E+04    0.43245E-03   -0.56516E-03  1088   0.458E-01    0.274E-01
DAV:   7    -0.102399832229E+04   -0.16255E-03   -0.30080E-03   944   0.244E-01    0.167E-01
DAV:   8    -0.102399834536E+04   -0.23075E-04   -0.39465E-04   456   0.114E-01
   1 F= -.10239983E+04 E0= -.10239983E+04  d E =-.342169E-19

  free  energy   TOTEN  =     -1023.99834536 eV
  energy  without entropy=    -1023.99834536  energy(sigma->0) =    -1023.99834536

 k-point     1 :       0.2300    0.2700   -0.2080
  band No.  band energies     occupation
    378       1.1277      2.00000
    379       1.2087      2.00000
    380       1.2852      2.00000
    381       1.3910      2.00000
    382       1.5460      2.00000
    383       1.7807      2.00000
    384       6.1298      0.00000
    385       6.7249      0.00000
    386       6.9185      0.00000
    387       7.1053      0.00000
    388       7.3369      0.00000
    389       7.5643      0.00000
```

This single point took 3 min of wall time on 16 CPU cores. Its potentials at the atoms were these, and are compared with those of the old charge's relaxed cell. Its atoms are B 1 to 5, O 6 to 77, P 78 to 95 and Zn 96 to 114.

```
       1 -32.8824       2 -32.8492       3 -32.6527       4 -32.7735       5 -32.6708
       6 -75.8271       7 -76.2703       8 -77.0697       9 -76.6461      10 -76.5137
      11 -75.9005      12 -75.9030      13 -76.0450      14 -76.7273      15 -76.5827
      16 -75.4402      17 -76.1443      18 -76.1640      19 -76.8132      20 -77.0859
      21 -75.9712      22 -76.2748      23 -76.1673      24 -76.4375      25 -76.7871
      26 -77.6447      27 -76.2745      28 -77.2566      29 -76.2375      30 -75.8868
      31 -77.6258      32 -77.0715      33 -76.3741      34 -76.8947      35 -76.4182
      36 -75.6632      37 -75.8329      38 -74.9464      39 -76.7463      40 -77.1883
      41 -76.2691      42 -76.0001      43 -76.8205      44 -76.5952      45 -75.2080
      46 -75.7082      47 -76.0687      48 -76.1610      49 -76.5960      50 -77.4748
      51 -76.5214      52 -77.2320      53 -76.8470      54 -76.1855      55 -77.6308
      56 -75.3391      57 -76.6964      58 -77.0994      59 -76.2488      60 -76.4091
      61 -76.5226      62 -77.0406      63 -76.8037      64 -77.2330      65 -76.0225
      66 -76.6287      67 -77.0090      68 -76.9444      69 -75.7404      70 -76.3561
      71 -76.1452      72 -76.3787      73 -76.7354      74 -77.6943      75 -76.4614
      76 -76.7270      77 -76.9533      78 -90.9910      79 -90.4201      80 -90.1524
      81 -91.0706      82 -90.8191      83 -90.7110      84 -91.1147      85 -89.8019
      86 -90.7731      87 -90.1563      88 -90.6641      89 -90.5976      90 -90.3081
      91 -90.8652      92 -90.7998      93 -91.0833      94 -90.9047      95 -90.7886
      96 -39.4708      97 -40.7329      98 -40.6624      99 -40.7823     100 -40.7978
     101 -40.6647     102 -40.7039     103 -40.7084     104 -40.4860     105 -40.4620
     106 -40.5815     107 -40.4371     108 -40.5677     109 -41.1066     110 -40.8117
     111 -40.7738     112 -41.0224     113 -40.6085     114 -40.7535
```

Here p = 0.000, and C = −0.111 V with a scatter of 0.067 V, so the correction is 0.000 − 0.6751 × (0.000)² + 0.6751 × (−1.000)² − (−1.000)(−0.111) − (−1)(0.000) = +0.564 eV. Charge −1 then relaxes by (−1023.9983 + (0.564)) − (−1024.1768 + (0.191)) = 0.55 eV.

The level is the difference of the two formation energies, 6.51 − (5.15) = 1.36 eV above the valence band. A sudden run had partly filled orbitals, so its energies are doubtful, and there is no band shape.

| The carrier comes from or goes to the | Zero-phonon line (eV) | Absorption (eV) | Emission (eV) | Width at 300 K (eV) |
|---|---|---|---|---|
| conduction band | 6.08 − 1.36 = 4.72 | 4.72 + 0.45 = 5.17 ± 0.11 | 4.72 − 0.55 = 4.16 ± 0.08 |  |
| valence band | 1.36 | 1.36 + 0.55 = 1.92 ± 0.08 | 1.36 − 0.45 = 0.91 ± 0.11 |  |

## Limits

Only two points fix each parabola, so a large change of structure is described roughly. No transition's strength was calculated, nor the rate at which it would pass without light, so these are where bands would lie and not how bright they would be. An absorption above the gap would be hidden by the crystal's own. The error bars leave out the cell's size and the functional. The B-on-Zn antisite (+1/0) is left out, as the orbital that would be filled or emptied is centred far from the defect.
